# Phonons of Rb in DFT: Cs7K6Rb7Tl7N9

Calculated with VASP (r²SCAN+rVV10) and phonopy.

## The displacements

| Run | Atom | Displacement (Å) | Energy above the undisplaced cell (meV) | Restoring force over displacement (eV/Å²) | Electronic steps |
| --- | --- | --- | --- | --- | --- |
| 1 | Rb 1 | 0.0000 0.0141 0.0141 | 0.07 | 0.363 | 11 |
| 2 | Rb 1 | 0.0000 −0.0141 −0.0141 | 0.07 | 0.361 | 13 |

## The run that the report quotes

```
DAV:   5    -0.126919728516E+03    0.86716E-03   -0.52121E-03  1992   0.315E-01    0.390E-01
DAV:   6    -0.126919726848E+03    0.16673E-05   -0.88131E-05  1792   0.455E-02    0.215E-01
DAV:   7    -0.126919755174E+03   -0.28326E-04   -0.61608E-05  1656   0.483E-02    0.117E-01
DAV:   8    -0.126919759108E+03   -0.39344E-05   -0.45032E-06  2236   0.101E-02    0.723E-02
DAV:   9    -0.126919761025E+03   -0.19167E-05   -0.15407E-06  1152   0.838E-03    0.456E-02
DAV:  10    -0.126919761799E+03   -0.77385E-06   -0.40446E-07  1056   0.391E-03    0.389E-03
DAV:  11    -0.126919761813E+03   -0.13867E-07   -0.12430E-07   892   0.177E-03
   1 F= -.12691976E+03 E0= -.12690508E+03  d E =-.293633E-01
```

```
  FREE ENERGIE OF THE ION-ELECTRON SYSTEM (eV)
  ---------------------------------------------------
  free  energy   TOTEN  =      -126.91976181 eV

  energy  without entropy=     -126.89039848  energy(sigma->0) =     -126.90508015
 POSITION                                       TOTAL-FORCE (eV/Angst)
 -----------------------------------------------------------------------------------
      0.00000      0.01414      0.01414         0.000000     -0.005128     -0.005128
      0.00000      3.59614      3.59614         0.000000      0.003111      0.003111
      3.59614      0.00000      3.59614         0.001643     -0.000191      0.001472
      3.59614      3.59614      7.19229        -0.001643      0.001472     -0.000191
      3.59614      3.59614      0.00000         0.001643      0.001472     -0.000191
      3.59614      7.19229      3.59614        -0.001643     -0.000191      0.001472
      7.19229      3.59614      3.59614         0.000000     -0.000175     -0.000175
      7.19229      7.19229      7.19229        -0.000000     -0.000369     -0.000369
 -----------------------------------------------------------------------------------
    total drift:                               -0.000000      0.000059      0.000059
```

## Frequencies at the wave vectors that the supercell holds, in THz

(0.500, 0.500, 0.500): 0.54 0.54 1.52

(0.500, 0.500, 0.000): 1.02 1.02 1.54
